# A search for the whole electrode reaction for S99: Fr3Pd5

Its self-consistent runs, the preliminary ones and those for corrections included. Energies and band edges depend on the cutoff and k-points, and different programs and functionals share no zero
| Program | Functional | Cutoff (eV) | Cell | Å³/atom | k-points | Energy (eV) | Pressure (GPa) | Largest force (eV/Å) |
| --- | --- | --- | --- | --- | --- | --- | --- | --- |
| VASP | r2scan+rvv10 (spin) | 500 | Fr2Pd3 | 39.167 | 12 | −187.03340 |  | 0.0529 |
| VASP | r2scan+rvv10 | 600 | Fr2Pd3 | 34.993 | 18 | −187.04615 | 0.001 | 0.0167 |
| VASP | r2scan+rvv10 | 600 | Fr2Pd3 | 35.082 | 18 | −187.02482 | −0.026 | 0.0199 |
| VASP | r2scan+rvv10 (spin) | 500 | Fr2Pd3 | 35.082 | 43 | −187.02520 |  | 0.0616 |
| VASP | r2scan+rvv10 | 500 | Fr2Pd3 | 35.082 | 43 | −187.02520 |  | 0.0602 |
| VASP | r2scan+rvv10 | 600 | Fr2Pd3 | 35.082 | 82 | −187.09971 | −0.124 | 0.0605 |
| VASP | r2scan+rvv10 (spin) | 500 | Li2Pd1 | 13.641 | 20 | −30.06655 |  | 0.0000 |
| VASP | r2scan+rvv10 | 600 | Li2Pd1 | 13.631 | 25 | −30.12245 | 0.042 | 0.0000 |
| VASP | r2scan+rvv10 (spin) | 500 | Li2Pd1 | 13.631 | 70 | −30.10291 |  | 0.0000 |
| VASP | r2scan+rvv10 | 500 | Li2Pd1 | 13.631 | 70 | −30.10291 |  | 0.0000 |
| VASP | r2scan+rvv10 | 600 | Li2Pd1 | 13.631 | 231 | −30.13179 | −0.153 | 0.0000 |
| VASP | r2scan+rvv10 (spin) | 500 | Fr2 | 120.883 | 8 | −123.83159 |  | 0.0000 |
| VASP | r2scan+rvv10 | 600 | Fr2 | 114.678 | 18 | −123.84786 | 0.009 | 0.0000 |
| VASP | r2scan+rvv10 | 600 | Fr2 | 114.678 | 56 | −123.83460 | −0.013 | 0.0000 |
| VASP | r2scan+rvv10 (spin) | 500 | Li5Pd3 | 13.444 | 16 | −85.98320 |  | 0.0417 |
| VASP | r2scan+rvv10 | 600 | Li5Pd3 | 13.330 | 18 | −86.02940 | 0.058 | 0.0159 |
| VASP | r2scan+rvv10 (spin) | 500 | Li5Pd3 | 13.330 | 47 | −85.97171 |  | 0.0466 |
| VASP | r2scan+rvv10 | 500 | Li5Pd3 | 13.330 | 47 | −85.97171 |  | 0.0468 |
| VASP | r2scan+rvv10 | 600 | Li5Pd3 | 13.330 | 80 | −86.01899 | 0.023 | 0.0320 |
| VASP | r2scan+rvv10 (spin) | 500 | Li3Pd2 | 13.845 | 25 | −55.93323 |  | 0.1352 |
| VASP | r2scan+rvv10 | 600 | Li3Pd2 | 13.895 | 35 | −55.95710 | −0.007 | 0.0077 |
| VASP | r2scan+rvv10 (spin) | 500 | Li3Pd2 | 13.895 | 112 | −55.92151 |  | 0.0346 |
| VASP | r2scan+rvv10 | 500 | Li3Pd2 | 13.895 | 112 | −55.92151 |  | 0.0347 |
| VASP | r2scan+rvv10 | 600 | Li3Pd2 | 13.895 | 198 | −55.95250 | −0.005 | 0.0521 |
